# A pull to the peak of the stress for O1: Sr4Cu8Si5Se3O24

Its self-consistent runs, the preliminary ones and those for corrections included. Energies and band edges depend on the cutoff and k-points, and different programs and functionals share no zero. A gap that is reported also takes in k-points off these meshes
| Program | Functional | Cutoff (eV) | Cell | Å³/atom | k-points | Energy (eV) | Band edges on its mesh (eV) | Pressure (GPa) | Largest force (eV/Å) |
| --- | --- | --- | --- | --- | --- | --- | --- | --- | --- |
| Our DFT code | r2scan+rvv10 | 500 | Sr4Cu8Si5Se3O24 | 14.017 | 10 | −100541.24727 | 7.6903 9.8213 | 0.000 | 0.0100 |
| Our DFT code | r2scan+rvv10 | 500 | Sr4Cu8Si5Se3O24 | 14.017 | 38 | −100541.24736 | 7.7003 9.8213 | 0.000 | 0.0100 |
| Our DFT code | r2scan+rvv10 | 500 | Sr4Cu8Si5Se3O24 | 14.078 | 14 | −100541.23452 | 7.6433 9.7787 | −0.169 | 0.0009 |
| Our DFT code | r2scan+rvv10 | 500 | Sr4Cu8Si5Se3O24 | 14.219 | 14 | −100541.22037 | 7.5089 9.6578 | −0.675 | 0.0006 |
| Our DFT code | r2scan+rvv10 | 500 | Sr4Cu8Si5Se3O24 | 14.219 | 14 | −100541.22208 | 7.5247 9.6774 | −0.600 | 0.0021 |
| Our DFT code | r2scan+rvv10 | 500 | Sr4Cu8Si5Se3O24 | 14.077 | 14 | −100541.22375 | 7.6623 9.7916 | −0.129 | 0.0019 |
| Our DFT code | r2scan+rvv10 | 500 | Sr4Cu8Si5Se3O24 | 14.077 | 14 | −100541.22590 | 7.6498 9.7853 | −0.161 | 0.0018 |
| Our DFT code | r2scan+rvv10 | 500 | Sr4Cu8Si5Se3O24 | 14.077 | 14 | −100541.22848 | 7.6302 9.7791 | −0.156 | 0.0008 |
| Our DFT code | r2scan+rvv10 | 500 | Sr4Cu8Si5Se3O24 | 14.086 | 14 | −100541.23520 | 7.6301 9.7683 | −0.206 | 0.0019 |
| Our DFT code | r2scan+rvv10 | 500 | Sr4Cu8Si5Se3O24 | 14.287 | 14 | −100541.06727 | 7.4252 9.5770 | −0.698 | 0.0009 |
| Our DFT code | r2scan+rvv10 | 500 | Sr4Cu8Si5Se3O24 | 14.310 | 14 | −100541.06775 | 7.4051 9.5610 | −0.758 | 0.0023 |
| Our DFT code | r2scan+rvv10 | 500 | Sr4Cu8Si5Se3O24 | 14.593 | 14 | −100540.59705 | 7.1612 9.3208 | −1.142 | 0.0010 |
| Our DFT code | r2scan+rvv10 | 500 | Sr4Cu8Si5Se3O24 | 14.656 | 14 | −100540.60052 | 7.1104 9.2791 | −1.250 | 0.0021 |
| Our DFT code | r2scan+rvv10 | 500 | Sr4Cu8Si5Se3O24 | 14.986 | 14 | −100539.98582 | 6.9033 8.9952 | −1.266 | 0.0066 |
| Our DFT code | r2scan+rvv10 | 500 | Sr4Cu8Si5Se3O24 | 15.069 | 14 | −100539.99125 | 6.8506 8.9379 | −1.380 | 0.0068 |
| Our DFT code | r2scan+rvv10 | 500 | Sr4Cu8Si5Se3O24 | 15.094 | 14 | −100539.99153 | 6.8276 8.9253 | −1.416 | 0.0130 |
| Our DFT code | r2scan+rvv10 | 500 | Sr4Cu8Si5Se3O24 | 15.523 | 14 | −100539.37767 | 6.6510 8.5455 | −1.501 | 0.0051 |
| Our DFT code | r2scan+rvv10 | 500 | Sr4Cu8Si5Se3O24 | 15.513 | 14 | −100539.38801 | 6.6607 8.5706 | −1.429 | 0.0095 |
| Our DFT code | r2scan+rvv10 | 500 | Sr4Cu8Si5Se3O24 | 15.475 | 14 | −100539.39040 | 6.6947 8.6063 | −1.340 | 0.0113 |
| Our DFT code | r2scan+rvv10 | 500 | Sr4Cu8Si5Se3O24 | 14.876 | 14 | −100540.30219 | 6.9416 9.1040 | −1.381 | 0.0085 |
| Our DFT code | r2scan+rvv10 | 500 | Sr4Cu8Si5Se3O24 | 15.287 | 14 | −100539.68569 | 6.7793 8.7632 | −1.358 | 0.0063 |
| Our DFT code | r2scan+rvv10 | 500 | Sr4Cu8Si5Se3O24 | 15.191 | 14 | −100539.83719 | 6.8018 8.8445 | −1.385 | 0.0131 |
